# Phonons of Tb2Nd in DFT: TbNd2Zr3

Calculated with VASP (r²SCAN+rVV10) and phonopy.

## The displacements

| Run | Atom | Displacement (Å) | Energy above the undisplaced cell (meV) | Restoring force over displacement (eV/Å²) | Electronic steps |
| --- | --- | --- | --- | --- | --- |
| 1 | Tb 1 | 0.0106 0.0020 0.0169 | 0.46 | 3.758 | 12 |
| 2 | Tb 1 | 0.0100 −0.0173 0.0000 | 0.71 | 3.872 | 12 |
| 3 | Nd 19 | 0.0106 0.0020 0.0169 | 0.51 | 2.651 | 14 |
| 4 | Nd 19 | 0.0100 −0.0173 0.0000 | 0.56 | 2.921 | 12 |
| 5 | Tb 1 | −0.0106 −0.0020 −0.0169 | 0.96 | 3.580 | 14 |
| 6 | Tb 1 | −0.0100 0.0173 0.0000 | 0.75 | 3.703 | 12 |
| 7 | Nd 19 | −0.0106 −0.0020 −0.0169 | 0.51 | 2.652 | 14 |
| 8 | Nd 19 | −0.0100 0.0173 0.0000 | 0.56 | 2.919 | 14 |

## The run that the report quotes

```
DAV:   6    -0.820541341034E+03    0.21229E-03   -0.23824E-03  7744   0.125E-01    0.393E-01
DAV:   7    -0.820540903415E+03    0.43762E-03   -0.28502E-03  7128   0.164E-01    0.121E-01
DAV:   8    -0.820541002908E+03   -0.99493E-04   -0.55421E-04  8032   0.588E-02    0.521E-02
DAV:   9    -0.820540998228E+03    0.46808E-05   -0.58163E-05  8000   0.176E-02    0.417E-02
DAV:  10    -0.820540966781E+03    0.31447E-04   -0.28302E-05  7016   0.180E-02    0.150E-02
DAV:  11    -0.820540963499E+03    0.32821E-05   -0.96362E-06  6656   0.855E-03    0.412E-03
DAV:  12    -0.820540963300E+03    0.19887E-06   -0.12672E-06  3888   0.335E-03
   1 F= -.82054096E+03 E0= -.82045289E+03  d E =-.176154E+00
```

```
  FREE ENERGIE OF THE ION-ELECTRON SYSTEM (eV)
  ---------------------------------------------------
  free  energy   TOTEN  =      -820.54096330 eV

  energy  without entropy=     -820.36480895  energy(sigma->0) =     -820.45288612
 POSITION                                       TOTAL-FORCE (eV/Angst)
 -----------------------------------------------------------------------------------
      5.42314     -5.21842      8.66278        -0.004352      0.003131      0.007842
      3.61543     -2.08737      8.66278        -0.000029      0.005680     -0.007992
      1.80771      1.04368      8.66278        -0.001533      0.001748      0.000271
      1.80772     -3.13105      0.00000         0.001267     -0.001009     -0.000211
      0.00000      0.00000      0.00000         0.000827      0.000648     -0.000677
      3.61543     -6.26211      0.00000        -0.001138     -0.000718      0.000315
     -1.80771      1.04368      8.66278         0.000142     -0.002678     -0.001211
      1.80772     -5.21842      8.66278         0.000156      0.000318      0.000245
      0.00000     -2.08737      8.66278         0.001422     -0.001164      0.000630
      3.60543     -4.15742     11.57200         0.033796     -0.068629      0.023027
      1.80772     -1.04368     11.57200        -0.008422      0.013258      0.022306
      5.42314     -7.30579     11.57200        -0.013768      0.008801      0.022455
      0.00000     -2.08737      2.90921        -0.004003      0.003509      0.022148
      3.61543     -8.34947      2.90921        -0.004590     -0.000233      0.022451
      1.80771     -5.21842      2.90921        -0.008037      0.000799      0.022735
      1.80772     -7.30579     11.57200         0.002006      0.006922      0.022648
      0.00000     -4.17474     11.57200        -0.014632     -0.003015      0.022478
     -1.80771     -1.04368     11.57200        -0.004667     -0.000207      0.022426
      5.42314     -5.21842     14.41635        -0.001249      0.007738     -0.030288
      3.61543     -2.08737     14.41635         0.002011      0.008243     -0.014683
      1.80772      1.04368     14.41635         0.002946      0.004136     -0.021894
      1.80772     -3.13106      5.75357         0.004608      0.001828     -0.022588
      0.00000     -0.00000      5.75357         0.004782      0.002858     -0.022642
      3.61543     -6.26211      5.75357         0.001016      0.002835     -0.022379
      3.61543     -0.00000      5.75357         0.003593     -0.001277     -0.021328
      7.23086     -6.26211      5.75357         0.003337      0.004466     -0.022966
      5.42314     -3.13106      5.75357         0.004511      0.002010     -0.023118
 -----------------------------------------------------------------------------------
    total drift:                               -0.000043      0.000004     -0.000420
```

## Frequencies at the wave vectors that the supercell holds, in THz

(−0.333, −0.333, 0.000): 1.21 1.33 2.07 2.09 2.42 2.47 2.71 3.05 3.09

(0.000, −0.333, −0.333): 1.38 1.44 1.86 1.96 2.52 2.77 2.83 2.89 3.04

(0.333, −0.333, 0.333): 1.47 1.88 2.01 2.28 2.46 2.72 2.95 2.98 2.99
